# The study of a defect in HSE06 for S1: LiGaPdI4

Its self-consistent runs, the preliminary ones and those for corrections included. Energies and band edges depend on the cutoff and k-points, and different programs and functionals share no zero. A gap that is reported also takes in k-points off these meshes
| Program | Functional | Cutoff (eV) | Cell | Å³/atom | k-points | Energy (eV) | Band edges on its mesh (eV) | Pressure (GPa) | Largest force (eV/Å) |
| --- | --- | --- | --- | --- | --- | --- | --- | --- | --- |
| Our DFT code | r2scan+rvv10 | 500 | Li4Pd4Ga4I16 | 30.768 | 6 | −164347.24447 | 6.2511 7.0514 | −0.312 | 0.0392 |
| Our DFT code | r2scan+rvv10 | 500 | Li4Pd4Ga4I16 | 30.325 | 9 | −164347.26432 | 6.4394 7.2242 | −0.001 | 0.0010 |
| Our DFT code | r2scan+rvv10 | 500 | Li4Pd4Ga4I16 | 30.325 | 15 | −164347.26448 | 6.4394 7.2242 | −0.001 | 0.0010 |
| Our DFT code | r2scan+rvv10 | 500 | Li4Pd4Ga4I16 | 30.325 | 12 | −164347.26441 | 6.4394 7.2242 | −0.001 | 0.0011 |
| Our DFT code | r2scan (the frozen core as stored) | 500 | Li4Pd4Ga4I16 | 30.325 | 6 | −164392.61273 | 6.4523 7.2493 | 0.833 | 0.0186 |
| Our DFT code | r2scan (the frozen core as stored) | 500 | Li4Pd4Ga4I16 | 30.325 | 12 | −164392.61835 | 6.4521 7.2492 | 0.829 | 0.0189 |
| Our DFT code | r2scan (the frozen core as stored) | 500 | Li4Pd4Ga4I16 | 30.325 | 12 | −164392.61835 | 6.4521 7.2492 |  |  |
| Our DFT code | hse06 (the frozen core as stored) | 500 | Li4Pd4Ga4I16 | 30.325 | 3 | −164154.48478 | 6.1042 7.3109 |  |  |
| Our DFT code | hse06 (U for its start only, the frozen core as stored) | 500 | Li4Pd4Ga4I16 | 30.325 | 3 | −164154.48478 | 6.1042 7.3109 |  |  |
| Our DFT code | r2scan (the frozen core as stored) | 500 | Li4Pd4Ga4I16 | 30.325 | 10 | −164392.61778 | 6.4521 7.2492 | 0.830 | 0.0192 |
| VASP | r2scan | 330 | Li4Pd4Ga4I16 | 30.325 | 10 | −559.48869 |  | 0.779 | 0.0413 |
| VASP | r2scan+rvv10 | 330 | Li4Pd4Ga4I16 | 30.325 | 10 | −552.97956 |  | 0.081 | 0.0193 |
| Our DFT code | r2scan | 500 | Li4Pd4Ga4I16 | 30.325 | 6 | −164392.61770 | 6.4532 7.2509 | 0.838 | 0.0202 |
| Our DFT code | r2scan | 500 | Li4Pd4Ga4I16 | 30.325 | 12 | −164392.62333 | 6.4531 7.2509 | 0.834 | 0.0205 |
| Our DFT code | r2scan | 500 | Li4Pd4Ga4I16 | 30.325 | 9 | −164392.62323 | 6.4531 7.2509 |  |  |
| Our DFT code | r2scan | 500 | Li4Pd4Ga4I16 | 30.325 | 12 | −164392.62333 | 6.4530 7.2509 |  |  |

Its other runs
| Program | Run | Functional | Cutoff or basis | Atoms | k-mesh | Charge | Energy (eV) | Levels round the gap (eV) |
| --- | --- | --- | --- | --- | --- | --- | --- | --- |
| VASP | supercell | pbesol | 300 eV | 56 | one point |  | −181.40718 | 3.127 3.241 4.220 4.400 |
| VASP | supercell | pbesol | 300 eV | 55 | one point | +1 | −181.95814 | 2.908 3.031 3.974 4.150 |
| VASP | supercell | pbesol | 300 eV | 55 | one point | +1 | −181.71814 | 2.899 3.051 3.668 4.089 |
| VASP | supercell | pbesol | 300 eV | 55 | one point | +1 | −181.95884 | 2.912 3.032 3.971 4.150 |
| VASP | supercell | pbesol | 300 eV | 55 | one point | +1 | −181.96046 | 2.915 3.028 3.970 4.154 |
| VASP | supercell | pbesol | 300 eV | 55 | one point | +3 | −187.97703 | 2.822 2.864 2.994 4.002 |
| VASP | supercell | pbesol | 300 eV | 55 | one point | +3 | −187.97425 | 2.824 2.868 2.995 4.003 |
| VASP | supercell | pbesol | 300 eV | 55 | one point | +3 | −187.97808 | 2.821 2.857 2.994 4.003 |
| VASP | supercell | pbesol | 300 eV | 55 | one point | -1 | −174.33181 | 3.182 3.384 4.021 4.222 |
| VASP | supercell | pbesol | 300 eV | 55 | one point | -1 | −174.33042 | 3.187 3.359 4.026 4.223 |
| VASP | supercell | pbesol | 300 eV | 55 | one point | -1 | −174.33257 | 3.190 3.362 4.021 4.220 |
| VASP | supercell | pbesol | 300 eV | 55 | one point |  | −178.07413 | 2.990 3.775 4.111 4.273; 2.936 3.006 3.872 4.154 |
| VASP | supercell | pbesol | 300 eV | 55 | one point |  | −178.06788 | 3.012 3.767 4.078 4.276; 2.949 3.038 3.932 4.129 |
| VASP | supercell | pbesol | 300 eV | 55 | one point |  | −178.07184 | 2.991 3.796 4.112 4.271; 2.936 3.008 3.889 4.158 |
| VASP | supercell | pbesol | 300 eV | 55 | one point | +2 | −184.99058 | 2.877 2.975 3.989 4.146; 2.874 2.915 3.030 4.007 |
| VASP | supercell | pbesol | 300 eV | 55 | one point | +2 | −184.99091 | 2.876 2.979 3.991 4.150; 2.875 2.914 3.034 4.009 |
| VASP | supercell | r2scan+rvv10 | 330 eV | 56 | one point |  | −1105.97591 | 3.209 3.334 4.430 4.700 |
| VASP | supercell | r2scan+rvv10 | 330 eV | 55 | one point | +1 | −1083.81647 | 3.010 3.117 4.188 4.442 |
| VASP | supercell | r2scan+rvv10 | 330 eV | 55 | one point | -1 | −1075.84588 | 3.291 3.466 4.240 4.494 |
| VASP | supercell | r2scan+rvv10 | 330 eV | 55 | one point |  | −1079.75142 | 3.102 3.869 4.300 4.526; 3.066 3.147 4.182 4.439 |
| VASP | supercell | pbesol | 300 eV | 56 | one point |  | −181.40568 | 3.126 3.239 4.218 4.401 |
| VASP | supercell | hse06 | 330 eV | 55 | one point | +1 | −197.63102 | 2.635 2.748 4.308 4.610 |
| VASP | supercell | hse06 | 330 eV | 56 | one point |  | −197.16806 | 2.813 2.966 4.544 4.860 |
| VASP | supercell | hse06 | 330 eV | 55 | one point | -1 | −189.73796 | 2.841 3.126 4.356 4.647 |
